# A swap for F1-1: Ce2CuSi3S9F

Its self-consistent runs, the preliminary ones and those for corrections included. Energies and band edges depend on the program, functional, cutoff and k-points. A gap that is reported also takes in k-points off these meshes. Identical rows are listed once
| Program | Functional | Cutoff (eV) | Cell | Å³/atom | k-points | Energy (eV) | Band edges on its mesh (eV) | Pressure (GPa) | Largest force (eV/Å) |
| --- | --- | --- | --- | --- | --- | --- | --- | --- | --- |
| Our DFT code | r2scan+rvv10 (spin) | 500 | Ce4Cu2Si6S18F2 | 22.255 | 9 | −61394.81619 | 6.5859 7.5391 | 0.087 | 0.0574 |
| Our DFT code | r2scan+rvv10 (spin) | 500 | Ce4Cu2Si6S18F2 | 22.238 | 14 | −61394.81933 | 6.5988 7.5548 | 0.003 | 0.0107 |
| Our DFT code | r2scan+rvv10 (spin) | 500 | Ce4Cu2Si6S18F2 | 22.238 | 28 | −61394.81937 | 6.5992 7.5526 | 0.003 | 0.0108 |
| Our DFT code | r2scan+rvv10 (spin) | 500 | Ce4Cu2Si6S18F2 | 22.238 | 22 | −61394.81937 | 6.5983 7.5569 | 0.003 | 0.0108 |
| Our DFT code | r2scan+rvv10 (spin) | 500 | Ce8Si12Cu4S36F4 | 22.238 | 7 | −122788.15916 |  | −0.141 | 0.0142 |
| Our DFT code | r2scan+rvv10 (spin) | 500 | Ce8Si12Cu4S36F4 | 22.238 | 7 | −122788.15866 |  | −0.141 | 0.0142 |
| Our DFT code | r2scan+rvv10 (spin) | 500 | Ce8Cu4Si12S36F4 | 22.238 | 7 | −122788.04038 |  | 0.336 | 0.0129 |
| Our DFT code | r2scan+rvv10 (spin) | 500 | Ce8Cu4Si12S36F4 | 22.238 | 7 | −122788.04005 |  | 0.336 | 0.0124 |
| Our DFT code | r2scan+rvv10 (spin) | 500 | Ce8Cu4Si12S36F4 | 22.238 | 7 | −122788.03725 |  | 0.337 | 0.1095 |
| Our DFT code | r2scan+rvv10 (spin) | 500 | Ce8Cu4Si12S36F4 | 22.238 | 7 | −122788.03753 |  | 0.337 | 0.1092 |
| Our DFT code | r2scan+rvv10 (spin) | 500 | Cu4Ce8Si12S36F4 | 22.238 | 7 | −122787.85181 | 6.7805 7.4660 | 0.310 | 0.0137 |
| Our DFT code | r2scan+rvv10 (spin) | 500 | Cu4Ce8Si12S36F4 | 22.238 | 7 | −122787.85181 | 6.7805 7.4659 | 0.310 | 0.0152 |
| Our DFT code | r2scan+rvv10 (spin) | 500 | Cu4Ce8Si12S36F4 | 22.238 | 7 | −122787.85123 | 6.7811 7.4653 | 0.310 | 0.0138 |
| Our DFT code | r2scan+rvv10 (spin) | 500 | Cu4Ce8Si12S36F4 | 22.238 | 7 | −122787.85178 | 6.7808 7.4659 | 0.310 | 0.0148 |
| Our DFT code | r2scan+rvv10 (spin) | 500 | Ce4Cu2Si6S18F2 | 22.238 | 22 | −61394.81937 | 6.5983 7.5569 |  |  |
| Our DFT code | r2scan+rvv10 (spin) | 500 | Ce4Cu2Si6S18F2 | 22.238 | 11 | −61394.81937 | 6.5984 7.5594 | 0.003 | 0.0107 |
| Our DFT code | r2scan+rvv10 (spin) | 500 | Ce8Si12Cu4S36F4 | 22.238 | 16 | −122788.15924 |  | −0.141 | 0.0143 |
| Our DFT code | r2scan+rvv10 (spin) | 500 | Ce8Cu4Si12S36F4 | 22.238 | 16 | −122788.03839 |  | 0.337 | 0.1057 |
| Our DFT code | r2scan+rvv10 (spin) | 500 | Ce8Cu4Si12S36F4 | 22.238 | 7 | −122789.63728 | 6.5996 7.5849 | 0.004 | 0.0185 |
